# A search for hops corrected by DFT for S5: CsNa5O3

Its self-consistent runs
| Program | Functional | Cutoff (eV) | Cell | Å³/atom | k-points | Energy (eV) | Pressure (GPa) | Largest force (eV/Å) |
| --- | --- | --- | --- | --- | --- | --- | --- | --- |
| VASP | r2scan+rvv10 (charge -1) | 600 | Cs8Na39O24 | 16.714 | 1 | −570.05721 | 0.607 | 0.2191 |
| VASP | r2scan+rvv10 (charge -1) | 600 | Cs8Na39O24 | 16.714 | 1 | −570.10667 | 0.653 | 0.0956 |
| VASP | r2scan+rvv10 (charge -1) | 600 | Cs8Na39O24 | 16.714 | 1 | −569.99798 | 0.623 | 0.1828 |
| VASP | r2scan+rvv10 (charge -1) | 600 | Cs8Na39O24 | 16.714 | 1 | −570.03725 | 0.705 | 0.0867 |
| VASP | r2scan+rvv10 (charge -1) | 600 | Cs8Na39O24 | 16.714 | 1 | −569.98921 | 0.655 | 0.1873 |
| VASP | r2scan+rvv10 (charge -1) | 600 | Cs8Na39O24 | 16.714 | 1 | −570.02819 | 0.703 | 0.1074 |
| VASP | r2scan+rvv10 (charge -1) | 600 | Cs8Na39O24 | 16.714 | 1 | −569.99289 | 0.640 | 0.2035 |
| VASP | r2scan+rvv10 (charge -1) | 600 | Cs8Na39O24 | 16.714 | 1 | −570.03205 | 0.710 | 0.1176 |
| VASP | r2scan+rvv10 (charge -1) | 600 | Cs8Na39O24 | 16.714 | 1 | −569.76898 | 0.737 | 0.1829 |
| VASP | r2scan+rvv10 (charge -1) | 600 | Cs8Na39O24 | 16.714 | 1 | −569.80920 | 0.795 | 0.0727 |
| VASP | r2scan+rvv10 (charge -1) | 600 | Cs8Na39O24 | 16.714 | 1 | −569.76315 | 0.707 | 0.2134 |
| VASP | r2scan+rvv10 (charge -1) | 600 | Cs8Na39O24 | 16.714 | 1 | −569.80658 | 0.755 | 0.1025 |
| VASP | r2scan+rvv10 (charge -1) | 600 | Cs8Na39O24 | 16.714 | 1 | −569.72431 | 0.773 | 0.2167 |
| VASP | r2scan+rvv10 (charge -1) | 600 | Cs8Na39O24 | 16.714 | 1 | −569.76883 | 0.838 | 0.1010 |
| VASP | r2scan+rvv10 (charge -1) | 600 | Cs8Na39O24 | 16.714 | 1 | −569.75760 | 0.729 | 0.1995 |
| VASP | r2scan+rvv10 (charge -1) | 600 | Cs8Na39O24 | 16.714 | 1 | −569.79985 | 0.758 | 0.1145 |
